# Thermal conductivity of the lattice: Ho2Re3H18, polymorph S24

The DFT runs are in VASP (r²SCAN+rVV10).

The nominal charges in Ho2Re3H18 are Ho +3, Re +4 and H -1.

Thermal conductivity of the lattice of polymorph S24, from three-phonon and isotope scattering in the learned potential (phono3py, relaxation times, with the terms between branches)
| T (K) | Mean over directions (W/(m K)) | Share from coherence between branches |
| --- | --- | --- |
| 100 | 3.13 | 3% |
| 200 | 1.58 | 16% |
| 300 | 1.24 | 34% |
| 600 | 1.16 | 68% |
| 900 | 1.20 | 80% |

At 300 K, in W/(m K)
| Mean | Error bar | Along a | Along b | Along c | Mean with 30 nm grains |
| --- | --- | --- | --- | --- | --- |
| 1.2 | ±0.4 | 1.63 | 1.26 | 0.910 | 1.02 |

Sources of the error bar of S24, added in quadrature
| Source | Arithmetic | Change (W/(m K)) |
| --- | --- | --- |
| Mesh, carried on to an endless one | (1.243 − 1.147)/(∛(84/45) − 1) | 0.415 |
| Range of the constants | 1.150 − 1.147 | 0.003 |
| The potential against DFT, in the particle part | 0.821 × (1.00²/1.01^3.5 − 1) | −0.028 |
| The potential against DFT, in the coherence | 0.422 × (1/√1.01 − 1) | −0.002 |

Diffusivity κ/C and effusivity √(κC) of S24, from the mean conductivity and the harmonic heat capacity
| T (K) | κ (W/(m K)) | C (MJ/(m³ K)) | Diffusivity (mm²/s) | Effusivity (W √s/(m² K)) |
| --- | --- | --- | --- | --- |
| 100 | 3.13 | 1.07 | 2.92 | 1830 |
| 300 | 1.24 | 2.30 | 0.540 | 1690 |
| 600 | 1.16 | 3.78 | 0.306 | 2090 |

The modes of S24 at 300 K, with medians weighted by the heat carried as particles
| Median frequency (THz) | Speed (km/s) | Lifetime (ps) | Mean free path (nm) |
| --- | --- | --- | --- |
| 1.4 | 1.62 | 5.9 | 9.7 |

Anharmonicity of S24
| T (K) | Width ÷ frequency, capped at 100%, mean by heat capacity | Heat capacity in overdamped modes | Anharmonic share of the rms force |
| --- | --- | --- | --- |
| 100 | 0.7% | 0.0% | 37% |
| 300 | 5.3% | 0.0% | 41% |
| 600 | 12.8% | 0.0% | 48% |

The potential's forces over r²SCAN+rVV10's, in a shaken cell of S24
| Part | Ratio | Rms miss |
| --- | --- | --- |
| Harmonic | 1.01 | 3% |
| Anharmonic | 1.00 | 7% |

Limits and warnings
The bar is the mean's alone, and covers the mesh and the range of the third-order constants, and the potential's difference from DFT. It doesn't cover the harmonic supercell's size, four-phonon scattering, the shift of frequencies with temperature or defects, which may matter more.
In S24 41% of the rms force at 300 K isn't harmonic, so its values at that temperature and above are rough.
For Ho in S24 45% of the rms force isn't harmonic at 100 K, so that element's motion is rough from there.
No separate long-range electric term is added to the phonons, so the splitting of longitudinal from transverse optical modes is missing at Γ and rough near it.
The values are for a perfect crystal, and assume that the phase survives at each temperature.

Wall time and hardware
The test of anharmonicity, the third-order constants and phono3py's three runs, in the learned potential, for S24 (46 atoms in the cell): 1,298 s on one H100 and 20 CPU cores, both shared with up to five other calculations.
Three self-consistent points with forces in r²SCAN+rVV10 (VASP, without symmetry), for S24 (46 atoms in the cell): 8 min on 60 CPU cores.


